# The study of a defect in HSE06 for F1-1: K2TlAgHg2Sb6O18

Its self-consistent runs, the preliminary ones and those for corrections included. Energies and band edges depend on the program, functional, cutoff and k-points. A gap that is reported also takes in k-points off these meshes. VASP's pressures are less well converged than its energies
| Program | Functional | Cutoff (eV) | Cell | Å³/atom | k-points | Energy (eV) | Band edges on its mesh (eV) | Pressure (GPa) | Largest force (eV/Å) |
| --- | --- | --- | --- | --- | --- | --- | --- | --- | --- |
| Our DFT code | r2scan+rvv10 | 500 | K4Tl2Ag2Hg4Sb12O36 | 14.101 | 7 | −197997.70129 | 8.9642 10.6594 | −0.635 | 0.0658 |
| Our DFT code | r2scan+rvv10 | 500 | K4Tl2Ag2Hg4Sb12O36 | 14.049 | 7 | −197997.71066 | 9.0199 10.7506 | 0.000 | 0.0044 |
| Our DFT code | r2scan+rvv10 | 500 | K4Tl2Ag2Hg4Sb12O36 | 14.049 | 26 | −197997.71024 | 9.0798 10.7506 | 0.001 | 0.0045 |
| Our DFT code | r2scan (the frozen core as stored) | 500 | K4Tl2Ag2Hg4Sb12O36 | 14.049 | 7 | −198055.77138 | 9.0397 10.7772 | 1.350 | 0.0272 |
| Our DFT code | r2scan (the frozen core as stored) | 500 | K4Tl2Ag2Hg4Sb12O36 | 14.049 | 26 | −198055.77099 | 9.0992 10.7772 | 1.350 | 0.0273 |
| Our DFT code | r2scan (the frozen core as stored) | 500 | K4Tl2Ag2Hg4Sb12O36 | 14.049 | 26 | −198055.77099 | 9.0992 10.7772 |  |  |
| Our DFT code | hse06 (the frozen core as stored) | 500 | K4Tl2Ag2Hg4Sb12O36 | 14.049 | 4 | −197772.72573 | 8.5864 10.9484 |  |  |
| Our DFT code | r2scan (the frozen core as stored) | 500 | K4Tl2Ag2Hg4Sb12O36 | 14.049 | 19 | −198055.77095 | 9.0986 10.7772 | 1.350 | 0.0274 |
| VASP | r2scan | 420 | K4Tl2Ag2Hg4Sb12O36 | 14.049 | 19 | −980.66379 |  | −0.263 | 0.1086 |
| VASP | r2scan+rvv10 | 420 | K4Tl2Ag2Hg4Sb12O36 | 14.049 | 19 | −969.27719 |  | −1.360 | 0.1038 |
| Our DFT code | r2scan | 500 | K4Tl2Ag2Hg4Sb12O36 | 14.049 | 7 | −198055.85113 | 9.0410 10.7790 | 1.346 | 0.0274 |
| Our DFT code | r2scan | 500 | K4Tl2Ag2Hg4Sb12O36 | 14.049 | 26 | −198055.85074 | 9.1006 10.7790 | 1.346 | 0.0275 |
| Our DFT code | r2scan | 500 | K4Tl2Ag2Hg4Sb12O36 | 14.049 | 7 | −198055.85113 | 9.0410 10.7790 |  |  |
| Our DFT code | r2scan | 500 | K4Tl2Ag2Hg4Sb12O36 | 14.049 | 19 | −198055.85071 | 9.1000 10.7790 |  |  |

Its other runs
| Program | Run | Functional | Cutoff or basis | Atoms | k-mesh | Charge | Energy (eV) | Levels round the gap (eV) |
| --- | --- | --- | --- | --- | --- | --- | --- | --- |
| VASP | supercell | pbesol | 300 eV | 120 | one point |  | −676.84009 | 4.038 4.044 5.665 5.890 |
| VASP | supercell | pbesol | 300 eV | 120 | one point | +1 | −678.65861 | 3.747 4.012 5.592 5.646 |
| VASP | supercell | pbesol | 300 eV | 120 | one point | +1 | −678.66520 | 3.850 4.011 5.554 5.614 |
| VASP | supercell | pbesol | 300 eV | 120 | one point | -1 | −668.45371 | 4.017 4.406 5.599 5.860 |
| VASP | supercell | pbesol | 300 eV | 120 | one point | -1 | −668.45419 | 4.021 4.408 5.600 5.861 |
| VASP | supercell | pbesol | 300 eV | 120 | one point | -1 | −668.45363 | 4.018 4.400 5.599 5.862 |
| VASP | supercell | pbesol | 300 eV | 120 | one point | -1 | −668.45375 | 4.020 4.401 5.599 5.860 |
| VASP | supercell | pbesol | 300 eV | 120 | one point | -1 | −668.45213 | 4.017 4.408 5.600 5.861 |
| VASP | supercell | pbesol | 300 eV | 120 | one point | +1 | −678.66361 | 3.844 3.997 5.551 5.612 |
| VASP | supercell | pbesol | 300 eV | 120 | one point |  | −673.29360 | 4.014 5.038 5.625 5.876; 3.929 4.018 5.271 5.632 |
| VASP | supercell | pbesol | 300 eV | 120 | one point |  | −673.29649 | 4.018 5.014 5.624 5.882; 3.935 4.023 5.252 5.631 |
| VASP | supercell | pbesol | 300 eV | 120 | one point |  | −673.32188 | 3.993 4.992 5.619 5.943; 3.922 3.998 5.231 5.626 |
| VASP | supercell | r2scan+rvv10 | 420 eV | 120 | one point |  | −1938.68350 | 3.739 3.747 5.845 5.899 |
| VASP | supercell | r2scan+rvv10 | 420 eV | 120 | one point | +1 | −1970.92403 | 3.531 3.725 5.494 5.617 |
| VASP | supercell | r2scan+rvv10 | 420 eV | 120 | one point | -1 | −1961.15768 | 3.720 4.115 5.761 5.878 |
| VASP | supercell | r2scan+rvv10 | 420 eV | 120 | one point |  | −1965.76368 | 3.723 4.632 5.798 5.896; 3.644 3.728 5.159 5.803 |
| VASP | supercell | pbesol | 300 eV | 120 | one point |  | −676.84077 | 4.033 4.042 5.664 5.888 |
| VASP | supercell | hse06 | 420 eV | 120 | one point | +1 | −816.32028 | 3.083 3.287 5.783 5.901 |
| VASP | supercell | hse06 | 420 eV | 120 | one point |  | −814.90416 | 3.287 3.301 6.067 6.202 |
| VASP | supercell | hse06 | 420 eV | 120 | one point | -1 | −806.50611 | 3.277 3.905 5.993 6.159 |
